# Molecular dynamics: survival, melting and thermal motion: BaTi4Ge8, polymorph S4

BaTi4Ge8 is treated as an alloy, with no charges.

Heating polymorph S4 at 20 K/ps and zero pressure in the learned potential (312 atoms, classical nuclei, and no surface, so a crystal superheats); ± is the standard error over runs, or half the step between readings if larger
run   mean order stays under 0.25 (K)  all atoms flow (K)  run ended (K)
1     1910                             1910                2069, flowing
2     1870                             1870                2029, flowing
3     1910                             1950                2109, flowing
mean  1897 ± 20                        1910 ± 23

The melt less the crystal, both at 1350 K; ± is from five blocks of 8 ps in all, doubled for their correlation, and leaves out slower swings of the melt, which may not have settled in so short a run
enthalpy, the heat of melting (meV/atom)  149 ± 5
change of volume (Å³/atom)                1.50 ± 0.12

A slab of the crystal beside its melt, which began as a third of the box, 40 ps at each temperature after 4 ps of settling; the rise is between the run's first and last 6 ps, so it misses what melted sooner and can be small where the slab has gone; ± is from the enthalpy's scatter, allowing for its correlation; only growth shows that a run is below the melting point, since a slab can stand this long above it
T (K)  enthalpy's rise (% of the heat of melting)  slab's atoms still in place, steadiest element (%)  melt on the lattice (%)
1070   -11 ± 3                                     94                                                  5 to 6
1200   -9 ± 5                                      94                                                  4 to 4
1340   -4 ± 4                                      89                                                  2 to 4
1470   4 ± 4                                       81                                                  3 to 5
1600   44 ± 6                                      36                                                  5 to 6
1740   18 ± 5                                      2                                                   3 to 5

Fixed temperatures, 50 ps each; ± is from five blocks; the enthalpy is from the crystal at rest; order is 1 at rest, and falls to 0 in a liquid but also where whole layers slide or groups turn; moves are over the last 40 ps, after settling; relaxed is the last frame at 0 K against the start
T set (K)  found (K)  enthalpy (meV/atom)  V (Å³/atom)     mean order  elements' order  atoms beyond 2 Å, 6 Å (%)  relaxed (meV/atom)
300        302        76.1 ± 0.4           18.711 ± 0.005  0.97        0.96 to 0.98     0, 0                       -3.2
600        599        156.3 ± 0.8          18.944 ± 0.011  0.95        0.93 to 0.96     0, 0                       -3.2
900        905        242.7 ± 2.4          19.242 ± 0.019  0.92        0.91 to 0.94     0, 0                       -3.2
1175       1162       319.0 ± 2.3          19.491 ± 0.012  0.89        0.87 to 0.92     0, 0                       -3.2
1475       1491       431.2 ± 8.9          19.960 ± 0.059  0.84        0.82 to 0.88     4, 0                       4.7

Straight lines through the runs set at 300, 600, 900 and 1175 K, against the temperatures found
volume expansion (10⁻⁶/K)  48 ± 2
heat capacity (k/atom)     3.28 ± 0.05

In polymorph S4 the volume had not settled at fixed temperature: over the 20 ps in which it was averaged, it drifted by +1.9% at 1475 K. So that run's volume and enthalpy aren't equilibrium values, which the ± doesn't cover. The crystal's shorter run for comparison with its melt may be unsettled too, which the ± of the changes in enthalpy and volume on melting don't cover.

In polymorph S4 the last frames from 300 to 1175 K relax 3.2 meV/atom below the start, so the crystal has probably changed to a lower structure in those runs. The straight lines and thermal factors may then describe that structure rather than S4.

Motion with no defects put in: the thermal factor B at 300 K, which is 8π² times an atom's variance along one direction, among those that kept to one site; and the moves from start to end of 40 ps at 1475 K; D is an upper limit where under two atoms went 6 Å
element  B (Å²)       atoms in B  atoms beyond 2 Å  beyond 6 Å  D (cm²/s)
Ti       0.40 ± 0.01  96          0 of 96           0           not resolved
Ge       0.53 ± 0.01  188         12 of 192         0           at most 4.80e-7 ± 1.33e-7
Ba       0.90 ± 0.06  22          0 of 24           0           not resolved

Wall time and hardware
Molecular dynamics (heating, beside the melt, fixed temperatures) in the learned potential, 312 to 936 atoms, 287330 configurations: 984 s on one NVIDIA H100


